# Local structure and the atoms' vibrations: Na2Cu4TeCl8, polymorph F2

The nominal charges in Na2Cu4TeCl8 are Na +1, Cu +2, Te -2 and Cl -1.

Local structure and the atoms' vibrations of polymorph F2: near contacts, from the learned potential's harmonic phonons
Polymorph F2's values are those of ordering F2-1 (P1, 30 atoms) alone. It stands for 100% of the weight at 300 K, which is its own and that of any other orderings that weren't calculated and are assigned to it. It is periodic, so disorder among the sites isn't included.
| Pair | Contacts in the primitive cell | Mean length (Å) | Static variance (Å²) | Thermal σ² at 20 K (Å²) | At 300 K | Range of lengths (Å) | Range of σ² at 300 K |
| --- | --- | --- | --- | --- | --- | --- | --- |
| Na–Cl from 2.71 Å | 22 | 2.794 | 0.0018 | 0.0076 | 0.0240 | 2.715 to 2.870 | 0.0173 to 0.0327 |
| Na–Cl from 3.42 Å | 4 | 3.463 | 0.0006 | 0.0174 | 0.1309 | 3.421 to 3.487 | 0.1025 to 0.1519 |
| Cu–Cl | 28 | 2.341 | 0.0053 | 0.0044 | 0.0164 | 2.219 to 2.596 | 0.0058 to 0.0851 |
| Te–Cl | 8 | 2.605 | 0.0098 | 0.0031 | 0.0093 | 2.481 to 2.762 | 0.0049 to 0.0134 |
| Cu–Te | 2 | 2.479 | 0.0000 | 0.0023 | 0.0060 | 2.477 to 2.481 | 0.0060 to 0.0061 |

The atoms' vibrations in F2, where β is the reduced partition function ratio for a nominal isotope one unit heavier than the element's mean mass
| Element | Kinetic energy at 300 K (meV) | Mean force constant (N/m) | 1000 ln β per mass unit at 300 K | At 600 K |
| --- | --- | --- | --- | --- |
| Na | 40.44 | 31 | 2.67 | 0.67 |
| Cl | 41.16 | 68 | 2.53 | 0.64 |
| Cu | 39.84 | 54 | 0.63 | 0.16 |
| Te | 40.19 | 145 | 0.43 | 0.11 |

Limits and warnings
The motion is harmonic, so the peaks are symmetric. These values have no error bar of their own.
With the force constants interpolated between the supercell's own wave vectors, F2 has imaginary modes down to 0.28i THz, which are left out of any sum that meets them. At q = (0, −1/9, 1/9) in the conventional cell's reciprocal axes, interpolation gives 0.28i THz, and a supercell that holds that wave vector gives 0.25 THz. So that mode is an artefact of the interpolation.
In F2 57% of the rms force at 300 K isn't harmonic, so its values at that temperature and above are rough.
For Cu in F2 45% of the rms force isn't harmonic at 100 K, so that element's motion is rough from there.
No separate long-range electric term is added to the phonons, so the splitting of longitudinal from transverse optical modes is missing at Γ and rough near it.

Wall time and hardware
The phonons, the pair distributions and the neutron spectra together, in the learned potential, for F2 (30 atoms in the cell): 32 s on one H100 and 20 CPU cores, both shared with up to five other calculations.
